# More states and competing phases in DFT: Sr6Eu3Mn2CoCl24

DFT here is VASP in r²SCAN+rVV10.

CoCl2, as DFT relaxed it:
R-3m; a 3.526, b 3.526, c 17.127, α 90.0, β 90.0, γ 120.0
Co 3a 0.000 0.000 0.000
Cl 6c 0.333 0.667 0.923
Co has 6 Cl at 2.43 Å.

The relaxation of CoCl2 on the coarser k-mesh, printed by the script:
step  energy/eV  volume/Å³  force/(eV/Å)  pressure/GPa  cycles
   1  -28.55787     69.748        0.0194        -1.039      22
   2  -28.56741     68.358        0.0415        -0.822      14
   3  -28.58964     65.044        0.0726        -0.465      14
   4  -28.60103     61.852        0.0735         0.123      15
   5   -28.6015     61.256        0.0209         0.114      13
   6  -28.60182     61.479        0.0038         0.051      12

VASP's OSZICAR for CoCl2, on the final 8×8×4 k-mesh:
       N       E                     dE             d eps       ncg     rms          rms(c)
DAV:   1     0.261633948782E+03    0.26163E+03   -0.17076E+04 12336   0.196E+03
DAV:   2    -0.190480326973E+02   -0.28068E+03   -0.26130E+03 11568   0.597E+02
DAV:   3    -0.400948611330E+02   -0.21047E+02   -0.20880E+02 11816   0.151E+02
DAV:   4    -0.407999326076E+02   -0.70507E+00   -0.70449E+00 10536   0.206E+01
DAV:   5    -0.408380341500E+02   -0.38102E-01   -0.38090E-01  9896   0.449E+00
DAV:   6    -0.408422207403E+02   -0.41866E-02   -0.41864E-02 11080   0.198E+00    0.178E+01
DAV:   7    -0.279911876938E+02    0.12851E+02   -0.20166E+01 10424   0.177E+02    0.523E+00
DAV:   8    -0.282651521497E+02   -0.27396E+00   -0.13142E+00 11808   0.160E+01    0.519E+00
DAV:   9    -0.284374746479E+02   -0.17232E+00   -0.46682E-01 10776   0.142E+01    0.397E+00
DAV:  10    -0.285376478831E+02   -0.10017E+00   -0.63217E-01 11232   0.216E+01    0.195E+00
DAV:  11    -0.285922363107E+02   -0.54588E-01   -0.97792E-02 11000   0.103E+01    0.104E+00
DAV:  12    -0.285974018996E+02   -0.51656E-02   -0.74755E-03 11800   0.244E+00    0.810E-01
DAV:  13    -0.286014750609E+02   -0.40732E-02   -0.16988E-02 10768   0.609E+00    0.187E-01
DAV:  14    -0.286018901358E+02   -0.41507E-03   -0.20728E-03 11632   0.157E+00    0.115E-01
DAV:  15    -0.286021226276E+02   -0.23249E-03   -0.84846E-04 11480   0.109E+00    0.516E-02
DAV:  16    -0.286021010125E+02    0.21615E-04   -0.80612E-05 11376   0.380E-01    0.256E-02
DAV:  17    -0.286020977399E+02    0.32726E-05   -0.12313E-05 11400   0.152E-01    0.996E-03
DAV:  18    -0.286021029061E+02   -0.51662E-05   -0.88009E-06 11008   0.103E-01    0.416E-03
DAV:  19    -0.286021020262E+02    0.87988E-06   -0.37022E-07  5608   0.280E-02
   1 F= -.28602102E+02 E0= -.28602102E+02  d E =-.178026E-13  mag=     3.0000

Co, as DFT relaxed it:
P-3m1; a 2.457, b 2.457, c 4.029, α 90.0, β 90.0, γ 120.0
Co 2d 0.667 0.333 0.256
Co has 12 neighbours at 2.42–2.51 Å.

The relaxation of Co on the coarser k-mesh, printed by the script:
step  energy/eV  volume/Å³  force/(eV/Å)  pressure/GPa  cycles
   1  -27.81678     21.295        0.2391        -2.082      22
   2  -27.81881     20.827        0.0246         2.269      15
   3  -27.82073     21.069        0.0284        -0.287      16
   4  -27.82099     21.049         0.004         0.699      12
   5  -27.82092     21.076         0.017        -0.494      15
   6  -27.82092     21.065        0.0054         0.102      15

VASP's OSZICAR for Co, on the final 15×15×8 k-mesh:
       N       E                     dE             d eps       ncg     rms          rms(c)
DAV:   1     0.540537866412E+03    0.54054E+03   -0.19951E+04 40168   0.375E+03
DAV:   2     0.594206024878E+01   -0.53460E+03   -0.49690E+03 46080   0.114E+03
DAV:   3    -0.408227807734E+02   -0.46765E+02   -0.46323E+02 48032   0.381E+02
DAV:   4    -0.422281607383E+02   -0.14054E+01   -0.14052E+01 38456   0.371E+01
DAV:   5    -0.422803213664E+02   -0.52161E-01   -0.52156E-01 38032   0.721E+00
DAV:   6    -0.422864155075E+02   -0.60941E-02   -0.60941E-02 38816   0.371E+00    0.219E+01
DAV:   7    -0.271108728011E+02    0.15176E+02   -0.10942E+01 31416   0.220E+02    0.553E+00
DAV:   8    -0.277000149229E+02   -0.58914E+00   -0.15323E+00 44648   0.162E+01    0.306E+00
DAV:   9    -0.277936857644E+02   -0.93671E-01   -0.11873E-01 48408   0.904E+00    0.134E+00
DAV:  10    -0.277926328438E+02    0.10529E-02   -0.93657E-02 38344   0.119E+01    0.762E-01
DAV:  11    -0.278053341684E+02   -0.12701E-01   -0.62707E-03 47528   0.251E+00    0.346E-01
DAV:  12    -0.278051409386E+02    0.19323E-03   -0.70504E-04 44904   0.143E+00    0.252E-01
DAV:  13    -0.278071666311E+02   -0.20257E-02   -0.35383E-03 47488   0.229E+00    0.102E-01
DAV:  14    -0.278075922423E+02   -0.42561E-03   -0.64902E-04 46744   0.655E-01    0.695E-02
DAV:  15    -0.278077957979E+02   -0.20356E-03   -0.10716E-03 48464   0.105E+00    0.602E-02
DAV:  16    -0.278078528050E+02   -0.57007E-04   -0.44038E-05 47808   0.167E-01    0.585E-02
DAV:  17    -0.278078650271E+02   -0.12222E-04   -0.12567E-04 47136   0.613E-01    0.124E-02
DAV:  18    -0.278078759624E+02   -0.10935E-04   -0.11066E-05 44240   0.127E-01    0.419E-03
DAV:  19    -0.278078757963E+02    0.16603E-06   -0.12380E-06 21128   0.485E-02
   1 F= -.27807876E+02 E0= -.27804492E+02  d E =-.676818E-02  mag=     3.4436

Sr4EuCl10, as DFT relaxed it:
R-3m; a 4.905, b 4.905, c 60.100, α 90.0, β 90.0, γ 120.0
Sr 6c 0.667 0.333 0.934
Sr 6c 0.333 0.667 0.867
Eu 3a 0.000 0.000 0.000
Cl 6c 0.333 0.667 0.716
Cl 6c 0.000 0.000 0.850
Cl 6c 0.667 0.333 0.783
Cl 6c 0.667 0.333 0.984
Cl 6c 0.333 0.667 0.917
Sr has 8 Cl at 3.01 Å; Eu has 8 Cl at 2.98–3.00 Å.

The relaxation of Sr4EuCl10 on the coarser k-mesh, printed by the script:
step   energy/eV  volume/Å³  force/(eV/Å)  pressure/GPa  cycles
   1  -217.72947    428.525         0.228        -0.916      26
   2   -217.7609    420.012        0.2372         -0.16      38
   3  -217.77168    417.479        0.0537         0.046      19
   4  -217.77229    417.449        0.0054         0.068      18

VASP's OSZICAR for Sr4EuCl10, on the final 6×6×1 k-mesh:
       N       E                     dE             d eps       ncg     rms          rms(c)
DAV:   1     0.128676227373E+04    0.12868E+04   -0.59405E+04  4368   0.162E+03
DAV:   2    -0.415958915832E+02   -0.13284E+04   -0.12380E+04  5760   0.367E+02
DAV:   3    -0.245415053160E+03   -0.20382E+03   -0.20138E+03  5300   0.159E+02
DAV:   4    -0.258588925123E+03   -0.13174E+02   -0.13136E+02  7096   0.499E+01
DAV:   5    -0.258948380004E+03   -0.35945E+00   -0.35903E+00  8072   0.583E+00
DAV:   6    -0.258984426481E+03   -0.36046E-01   -0.36028E-01  6836   0.174E+00    0.372E+01
DAV:   7    -0.219321704256E+03    0.39663E+02   -0.90340E+00  5472   0.133E+01    0.241E+01
DAV:   8    -0.218045353260E+03    0.12764E+01   -0.37807E+00  6048   0.787E+00    0.191E+01
DAV:   9    -0.217862059404E+03    0.18329E+00   -0.10977E+00  7096   0.372E+00    0.173E+01
DAV:  10    -0.217778064165E+03    0.83995E-01   -0.25279E-01  6080   0.192E+00    0.122E+01
DAV:  11    -0.217751939784E+03    0.26124E-01   -0.11875E+00  5776   0.437E+00    0.105E+01
DAV:  12    -0.217761632471E+03   -0.96927E-02   -0.17915E-01  6684   0.201E+00    0.377E+00
DAV:  13    -0.217775557279E+03   -0.13925E-01   -0.27706E-02  6280   0.824E-01    0.393E+00
DAV:  14    -0.217776749878E+03   -0.11926E-02   -0.12469E-02  7352   0.521E-01    0.174E+00
DAV:  15    -0.217774045547E+03    0.27043E-02   -0.91918E-03  5824   0.405E-01    0.121E+00
DAV:  16    -0.217773080924E+03    0.96462E-03   -0.71231E-03  6160   0.323E-01    0.617E-01
DAV:  17    -0.217773053358E+03    0.27565E-04   -0.79822E-04  6184   0.151E-01    0.320E-01
DAV:  18    -0.217772901662E+03    0.15170E-03   -0.49155E-04  6944   0.904E-02    0.199E-01
DAV:  19    -0.217772780221E+03    0.12144E-03   -0.89654E-05  6984   0.860E-02    0.106E-01
DAV:  20    -0.217772653242E+03    0.12698E-03   -0.87846E-05  6436   0.105E-01    0.428E-02
DAV:  21    -0.217772626969E+03    0.26273E-04   -0.17919E-04  5800   0.571E-02    0.220E-02
DAV:  22    -0.217772604887E+03    0.22082E-04   -0.51697E-05  6732   0.424E-02    0.172E-02
DAV:  23    -0.217772572376E+03    0.32511E-04   -0.14852E-05  5136   0.732E-02    0.321E-02
DAV:  24    -0.217772573545E+03   -0.11693E-05   -0.55558E-05  5264   0.265E-02    0.185E-02
DAV:  25    -0.217772573514E+03    0.31059E-07   -0.34664E-06  3896   0.110E-02
   1 F= -.21777257E+03 E0= -.21777257E+03  d E =-.109326E-35  mag=     7.0000

Sr2MnCl6, as DFT relaxed it:
P21/c; a 6.443, b 7.555, c 11.116, α 90.0, β 123.9, γ 90.0
Sr 4e 0.784 0.109 0.245
Mn 2d 0.500 0.000 0.500
Cl 4e 0.360 0.530 0.744
Cl 4e 0.714 0.802 0.056
Cl 4e 0.117 0.833 0.444
Sr has 8 Cl at 2.90–3.18 Å; Mn has 6 Cl at 2.47–2.56 Å.

The relaxation of Sr2MnCl6 on the coarser k-mesh, printed by the script:
step   energy/eV  volume/Å³  force/(eV/Å)  pressure/GPa  cycles
   1  -224.06003    464.344        0.0201        -0.766      21
   2  -224.09694    455.114        0.0201        -0.216      17
   3  -224.10728    449.288        0.0102         0.121      16

VASP's OSZICAR for Sr2MnCl6, on the final 4×3×3 k-mesh:
       N       E                     dE             d eps       ncg     rms          rms(c)
DAV:   1     0.184468119246E+04    0.18447E+04   -0.76505E+04  7904   0.170E+03
DAV:   2    -0.126101045273E+02   -0.18573E+04   -0.17583E+04 10132   0.669E+02
DAV:   3    -0.270294784928E+03   -0.25768E+03   -0.25257E+03 10272   0.285E+02
DAV:   4    -0.282500567720E+03   -0.12206E+02   -0.12107E+02 10312   0.529E+01
DAV:   5    -0.283095838185E+03   -0.59527E+00   -0.59042E+00 10104   0.138E+01
DAV:   6    -0.283145454557E+03   -0.49616E-01   -0.49237E-01  9728   0.278E+00    0.235E+01
DAV:   7    -0.226398152944E+03    0.56747E+02   -0.31185E+01  9456   0.574E+01    0.986E+00
DAV:   8    -0.224795231560E+03    0.16029E+01   -0.49652E+00 10048   0.219E+01    0.121E+01
DAV:   9    -0.224547166052E+03    0.24807E+00   -0.59364E-01  9864   0.547E+00    0.103E+01
DAV:  10    -0.224081103191E+03    0.46606E+00   -0.10788E+00  9640   0.817E+00    0.546E+00
DAV:  11    -0.224057700608E+03    0.23403E-01   -0.93450E-01  9384   0.438E+00    0.259E+00
DAV:  12    -0.224077896496E+03   -0.20196E-01   -0.63723E-02  9888   0.203E+00    0.237E+00
DAV:  13    -0.224091683479E+03   -0.13787E-01   -0.12311E-02  9800   0.108E+00    0.181E+00
DAV:  14    -0.224104901629E+03   -0.13218E-01   -0.43692E-02  8624   0.326E+00    0.106E+00
DAV:  15    -0.224106928016E+03   -0.20264E-02   -0.41004E-03  9912   0.362E-01    0.468E-01
DAV:  16    -0.224107462645E+03   -0.53463E-03   -0.18885E-03  9136   0.593E-01    0.352E-01
DAV:  17    -0.224107505843E+03   -0.43198E-04   -0.50531E-04  9976   0.216E-01    0.501E-01
DAV:  18    -0.224107503319E+03    0.25242E-05   -0.16617E-04  8104   0.572E-02    0.228E-01
DAV:  19    -0.224107489373E+03    0.13946E-04   -0.19593E-04  8480   0.544E-02    0.310E-02
DAV:  20    -0.224107483323E+03    0.60496E-05   -0.69809E-06  4648   0.265E-02    0.128E-02
DAV:  21    -0.224107496948E+03   -0.13624E-04   -0.19505E-06  4264   0.282E-02    0.826E-03
DAV:  22    -0.224107498636E+03   -0.16883E-05   -0.16377E-06  4080   0.243E-02
   1 F= -.22410750E+03 E0= -.22410750E+03  d E =-.114299E-55  mag=    10.0000

SrEuCl4, as DFT relaxed it:
P4/mmm; a 4.887, b 4.887, c 6.913, α 90.0, β 90.0, γ 90.0
Sr 1d 0.500 0.500 0.500
Eu 1a 0.000 0.000 0.000
Cl 4i 0.500 0.000 0.248
Sr has 8 Cl at 3.00 Å; Eu has 8 Cl at 2.99 Å.

The relaxation of SrEuCl4 on the coarser k-mesh, printed by the script:
step  energy/eV  volume/Å³  force/(eV/Å)  pressure/GPa  cycles
   1   -98.4965    172.167        0.0427         -1.37      21
   2  -98.51953    168.747        0.0542        -0.397      20
   3   -98.5256    166.658        0.0259        -0.179      18
   4  -98.52345    163.893         0.023         0.485      19
   5  -98.52594      165.1        0.0047         0.224      15

VASP's OSZICAR for SrEuCl4, on the final 5×5×4 k-mesh:
       N       E                     dE             d eps       ncg     rms          rms(c)
DAV:   1     0.543438344960E+03    0.54344E+03   -0.25463E+04  3168   0.147E+03
DAV:   2    -0.757750185087E+01   -0.55102E+03   -0.49953E+03  3716   0.340E+02
DAV:   3    -0.105368953567E+03   -0.97791E+02   -0.94874E+02  4056   0.158E+02
DAV:   4    -0.110845685223E+03   -0.54767E+01   -0.54421E+01  4880   0.398E+01
DAV:   5    -0.111140292069E+03   -0.29461E+00   -0.29391E+00  5684   0.763E+00
DAV:   6    -0.111172922313E+03   -0.32630E-01   -0.32608E-01  5040   0.209E+00    0.353E+01
DAV:   7    -0.985364312330E+02    0.12636E+02   -0.48614E+00  4432   0.145E+01    0.227E+01
DAV:   8    -0.985739799772E+02   -0.37549E-01   -0.15929E+00  5272   0.797E+00    0.193E+01
DAV:   9    -0.985363096498E+02    0.37670E-01   -0.29796E-01  4964   0.247E+00    0.176E+01
DAV:  10    -0.985059289092E+02    0.30381E-01   -0.16153E-01  4684   0.264E+00    0.111E+01
DAV:  11    -0.985154226119E+02   -0.94937E-02   -0.23604E-01  4900   0.318E+00    0.888E+00
DAV:  12    -0.985241275667E+02   -0.87050E-02   -0.30037E-02  5104   0.744E-01    0.612E+00
DAV:  13    -0.985316022644E+02   -0.74747E-02   -0.18573E-02  4520   0.909E-01    0.162E+00
DAV:  14    -0.985255274158E+02    0.60748E-02   -0.20165E-02  4700   0.948E-01    0.821E-01
DAV:  15    -0.985261077937E+02   -0.58038E-03   -0.36770E-03  4444   0.299E-01    0.497E-01
DAV:  16    -0.985263796245E+02   -0.27183E-03   -0.97082E-04  5544   0.182E-01    0.289E-01
DAV:  17    -0.985264825482E+02   -0.10292E-03   -0.10198E-04  4212   0.489E-02    0.188E-01
DAV:  18    -0.985265258897E+02   -0.43341E-04   -0.72438E-05  4064   0.453E-02    0.759E-02
DAV:  19    -0.985265253618E+02    0.52796E-06   -0.31478E-05  5072   0.235E-02    0.177E-02
DAV:  20    -0.985265257036E+02   -0.34185E-06   -0.32794E-06  2996   0.863E-03
   1 F= -.98526526E+02 E0= -.98526526E+02  d E =-.151053E-28  mag=     7.0000
